# Tests for magnetic moments: Cs3ReS3F

The nominal charges in Cs3ReS3F are Cs +1, Re +4, S -2 and F -1.

Our DFT code, spin-polarised r²SCAN+U with U in eV of Re 3.09, polymorph S1, seeded moments: free atoms (some lines and columns)
Crystal: 32 atoms, lattice volume = 992.709 Å³
Starting moments: Σ|m| = 12 μB on 4 of 32 sites
SCF iter   1: F=-124502.348755 eV  dr2=1.53e3  M=7.673 μB ∫|m|=9.058 μB
SCF iter   2: F=-125847.705366 eV  dr2=6.05e1  M=3.549 μB ∫|m|=6.893 μB
SCF iter  12: F=-125884.578133 eV  dr2=3.61e-4  M=0.000 μB ∫|m|=0.065 μB
SCF iter  23: F=-125884.578450 eV  dr2=2.48e-9  M=0.000 μB ∫|m|=0.001 μB
SCF converged after 23 iterations
Magnetization: 0.0000 μB (134.0000 up, 134.0000 down)
Absolute magnetization: 0.0006 μB (∫|ρ↑−ρ↓|, with the PAW one-centre terms)
E sigma→0 (E₀):  -125884.578450 eV

Our DFT code, spin-polarised r²SCAN+U with U in eV of Re 3.09, polymorph S1, seeded moments: nominal charges (some lines and columns)
Crystal: 32 atoms, lattice volume = 992.709 Å³
Starting moments: Σ|m| = 11.4 μB on 4 of 32 sites
SCF iter   1: dr2=1.36e3  M=7.115 μB ∫|m|=8.351 μB
SCF iter   2: dr2=6.14e1  M=5.861 μB ∫|m|=7.176 μB
SCF iter  16: F=-125884.568404 eV  dr2=9.57e-3  M=0.000 μB ∫|m|=0.397 μB
SCF iter  30: F=-125884.578450 eV  dr2=1.55e-9  M=0.000 μB ∫|m|=0.000 μB
SCF converged after 30 iterations
Magnetization: 0.0000 μB (134.0000 up, 134.0000 down)
Absolute magnetization: 0.0003 μB (∫|ρ↑−ρ↓|, with the PAW one-centre terms)
E sigma→0 (E₀):  -125884.578450 eV

Our DFT code, spin-polarised r²SCAN+U with U in eV of Re 3.09, polymorph S1, a start without moments: last state (some lines and columns)
Crystal: 32 atoms, lattice volume = 992.709 Å³
SCF iter   1: dr2=1.83e3  M=0.000 μB ∫|m|=0.000 μB
SCF iter   2: dr2=7.21e1  M=0.000 μB ∫|m|=0.000 μB
SCF iter   8: dr2=3.46e-2  M=0.000 μB ∫|m|=0.000 μB
SCF iter  14: F=-125884.578441 eV  dr2=2.31e-5  M=0.000 μB ∫|m|=0.000 μB
SCF converged after 14 iterations
Magnetization: 0.0000 μB (134.0000 up, 134.0000 down)
Absolute magnetization: 0.0000 μB (∫|ρ↑−ρ↓|)
E sigma→0 (E₀):  -125884.578441 eV

Our DFT code, spin-polarised r²SCAN+U with U in eV of Re 3.07, polymorph S9, seeded moments: free atoms (some lines and columns)
Crystal: 16 atoms, lattice volume = 499.594 Å³
Starting moments: Σ|m| = 6 μB on 2 of 16 sites
SCF iter   1: F=-62400.147175 eV  dr2=6.05e2  M=5.033 μB ∫|m|=5.558 μB
SCF iter   2: F=-62927.454616 eV  dr2=2.49e1  M=1.074 μB ∫|m|=3.357 μB
SCF iter  18: F=-62942.289508 eV  dr2=7.16e-8  M=0.000 μB ∫|m|=0.080 μB
SCF iter  34: F=-62942.289468 eV  dr2=1.47e-10  M=0.000 μB ∫|m|=0.000 μB
SCF converged after 34 iterations
Magnetization: 0.0000 μB (67.0000 up, 67.0000 down)
Absolute magnetization: 0.0003 μB (∫|ρ↑−ρ↓|, with the PAW one-centre terms)
E sigma→0 (E₀):  -62942.289468 eV

Our DFT code, spin-polarised r²SCAN+U with U in eV of Re 3.07, polymorph S9, seeded moments: nominal charges (some lines and columns)
Crystal: 16 atoms, lattice volume = 499.594 Å³
Starting moments: Σ|m| = 5.7 μB on 2 of 16 sites
SCF iter   1: dr2=5.22e2  M=4.079 μB ∫|m|=4.780 μB
SCF iter   2: dr2=2.58e1  M=3.795 μB ∫|m|=4.285 μB
SCF iter  23: F=-62942.289454 eV  dr2=2.04e-6  M=0.000 μB ∫|m|=0.036 μB
SCF iter  44: F=-62942.289468 eV  dr2=2.86e-10  M=0.000 μB ∫|m|=0.000 μB
SCF converged after 44 iterations
Magnetization: 0.0000 μB (67.0000 up, 67.0000 down)
Absolute magnetization: 0.0002 μB (∫|ρ↑−ρ↓|, with the PAW one-centre terms)
E sigma→0 (E₀):  -62942.289468 eV

Our DFT code, spin-polarised r²SCAN+U with U in eV of Re 3.07, polymorph S9, seeded moments: last state (some lines and columns)
Crystal: 16 atoms, lattice volume = 499.594 Å³
Starting moments: Σ|m| = 2.03 μB on 2 of 16 sites
SCF iter   1: dr2=7.30e2  M=1.027 μB ∫|m|=1.387 μB
SCF iter   2: dr2=3.41e1  M=0.000 μB ∫|m|=0.926 μB
SCF iter  21: F=-62942.289465 eV  dr2=2.75e-8  M=0.000 μB ∫|m|=0.008 μB
SCF iter  40: F=-62942.289468 eV  dr2=1.88e-11  M=0.000 μB ∫|m|=0.000 μB
SCF converged after 40 iterations
Magnetization: 0.0000 μB (67.0000 up, 67.0000 down)
Absolute magnetization: 0.0002 μB (∫|ρ↑−ρ↓|, with the PAW one-centre terms)
E sigma→0 (E₀):  -62942.289468 eV

Our DFT code, spin-polarised r²SCAN+U with U in eV of Re 3.03, polymorph S117, seeded moments: free atoms (some lines and columns)
Crystal: 16 atoms, lattice volume = 503.471 Å³
Starting moments: Σ|m| = 6 μB on 2 of 16 sites
SCF iter   1: F=-62385.176906 eV  dr2=6.25e2  M=4.401 μB ∫|m|=5.115 μB
SCF iter   2: F=-62924.299011 eV  dr2=2.84e1  M=3.599 μB ∫|m|=4.336 μB
SCF iter  16: F=-62942.183629 eV  dr2=3.94e-7  M=0.000 μB ∫|m|=0.017 μB
SCF iter  30: F=-62942.183633 eV  dr2=4.30e-11  M=0.000 μB ∫|m|=0.000 μB
SCF converged after 30 iterations
Magnetization: 0.0000 μB (67.0000 up, 67.0000 down)
Absolute magnetization: 0.0001 μB (∫|ρ↑−ρ↓|, with the PAW one-centre terms)
E sigma→0 (E₀):  -62942.183633 eV

Our DFT code, spin-polarised r²SCAN+U with U in eV of Re 3.03, polymorph S117, seeded moments: nominal charges (some lines and columns)
Crystal: 16 atoms, lattice volume = 503.471 Å³
Starting moments: Σ|m| = 5.7 μB on 2 of 16 sites
SCF iter   1: dr2=5.26e2  M=3.463 μB ∫|m|=3.995 μB
SCF iter   2: dr2=2.68e1  M=4.000 μB ∫|m|=4.381 μB
SCF iter  11: F=-62942.158132 eV  dr2=3.89e-2  M=0.000 μB ∫|m|=0.242 μB
SCF iter  21: F=-62942.266197 eV  dr2=4.08e-7  M=0.000 μB ∫|m|=2.461 μB
SCF converged after 21 iterations
Magnetization: 0.0000 μB (67.0000 up, 67.0000 down)
Absolute magnetization: 2.4611 μB (∫|ρ↑−ρ↓|, with the PAW one-centre terms)
E sigma→0 (E₀):  -62942.266197 eV

Our DFT code, spin-polarised r²SCAN+U with U in eV of Re 3.03, polymorph S117, seeded moments: last state (some lines and columns)
Crystal: 16 atoms, lattice volume = 503.471 Å³
Starting moments: Σ|m| = 3 μB on 6 of 16 sites
SCF iter   1: dr2=7.15e2  M=1.600 μB ∫|m|=1.814 μB
SCF iter   2: dr2=3.46e1  M=0.012 μB ∫|m|=1.210 μB
SCF iter  18: F=-62942.183628 eV  dr2=2.09e-6  M=0.000 μB ∫|m|=0.011 μB
SCF iter  34: F=-62942.183633 eV  dr2=2.88e-11  M=0.000 μB ∫|m|=0.000 μB
SCF converged after 34 iterations
Magnetization: 0.0000 μB (67.0000 up, 67.0000 down)
Absolute magnetization: 0.0001 μB (∫|ρ↑−ρ↓|, with the PAW one-centre terms)
E sigma→0 (E₀):  -62942.183633 eV

Our DFT code, spin-polarised r²SCAN+U with U in eV of Re 3.09, polymorph S16, seeded moments: free atoms (some lines and columns)
Crystal: 32 atoms, lattice volume = 1048.849 Å³
Starting moments: Σ|m| = 12 μB on 4 of 32 sites
SCF iter   1: F=-124614.258647 eV  dr2=1.41e3  M=8.430 μB ∫|m|=10.002 μB
SCF iter   2: F=-125853.291454 eV  dr2=5.30e1  M=2.697 μB ∫|m|=6.775 μB
SCF iter  12: F=-125884.544375 eV  dr2=1.63e-4  M=0.000 μB ∫|m|=0.052 μB
SCF iter  22: F=-125884.544597 eV  dr2=1.66e-10  M=0.000 μB ∫|m|=0.000 μB
SCF converged after 22 iterations
Magnetization: 0.0000 μB (134.0000 up, 134.0000 down)
Absolute magnetization: 0.0001 μB (∫|ρ↑−ρ↓|, with the PAW one-centre terms)
E sigma→0 (E₀):  -125884.544597 eV

Our DFT code, spin-polarised r²SCAN+U with U in eV of Re 3.09, polymorph S16, seeded moments: nominal charges (some lines and columns)
Crystal: 32 atoms, lattice volume = 1048.849 Å³
Starting moments: Σ|m| = 11.4 μB on 4 of 32 sites
SCF iter   1: dr2=1.17e3  M=6.941 μB ∫|m|=8.621 μB
SCF iter   2: dr2=4.95e1  M=5.998 μB ∫|m|=7.316 μB
SCF iter  24: F=-125884.544561 eV  dr2=9.38e-7  M=0.000 μB ∫|m|=0.029 μB
SCF iter  46: F=-125884.544597 eV  dr2=1.22e-10  M=0.000 μB ∫|m|=0.001 μB
SCF converged after 46 iterations
Magnetization: 0.0000 μB (134.0000 up, 134.0000 down)
Absolute magnetization: 0.0007 μB (∫|ρ↑−ρ↓|, with the PAW one-centre terms)
E sigma→0 (E₀):  -125884.544597 eV

Our DFT code, spin-polarised r²SCAN+U with U in eV of Re 3.09, polymorph S16, seeded moments: last state (some lines and columns)
Crystal: 32 atoms, lattice volume = 1048.849 Å³
Starting moments: Σ|m| = 4.2 μB on 4 of 32 sites
SCF iter   1: dr2=1.67e3  M=4.012 μB ∫|m|=4.166 μB
SCF iter   2: dr2=8.27e1  M=0.000 μB ∫|m|=1.938 μB
SCF iter  15: F=-125884.539803 eV  dr2=8.13e-5  M=0.000 μB ∫|m|=0.368 μB
SCF iter  29: F=-125884.544597 eV  dr2=1.31e-11  M=0.000 μB ∫|m|=0.001 μB
SCF converged after 29 iterations
Magnetization: 0.0000 μB (134.0000 up, 134.0000 down)
Absolute magnetization: 0.0006 μB (∫|ρ↑−ρ↓|, with the PAW one-centre terms)
E sigma→0 (E₀):  -125884.544597 eV

Our DFT code, spin-polarised r²SCAN+U with U in eV of Re 3.08, polymorph S2, seeded moments: free atoms (some lines and columns)
Crystal: 32 atoms, lattice volume = 995.307 Å³
Starting moments: Σ|m| = 12 μB on 4 of 32 sites
SCF iter   1: F=-124519.355045 eV  dr2=1.51e3  M=7.321 μB ∫|m|=9.556 μB
SCF iter   2: F=-125833.091000 eV  dr2=8.04e1  M=5.091 μB ∫|m|=7.344 μB
SCF iter  28: F=-125884.530314 eV  dr2=3.22e-9  M=0.000 μB ∫|m|=0.016 μB
SCF iter  54: F=-125884.530312 eV  dr2=2.35e-11  M=0.000 μB ∫|m|=0.001 μB
SCF converged after 54 iterations
Magnetization: 0.0000 μB (134.0000 up, 134.0000 down)
Absolute magnetization: 0.0012 μB (∫|ρ↑−ρ↓|, with the PAW one-centre terms)
E sigma→0 (E₀):  -125884.530312 eV

Our DFT code, spin-polarised r²SCAN+U with U in eV of Re 3.08, polymorph S2, seeded moments: nominal charges (some lines and columns)
Crystal: 32 atoms, lattice volume = 995.307 Å³
Starting moments: Σ|m| = 11.4 μB on 4 of 32 sites
SCF iter   1: dr2=1.33e3  M=6.569 μB ∫|m|=7.952 μB
SCF iter   2: dr2=5.88e1  M=5.908 μB ∫|m|=7.214 μB
SCF iter  23: F=-125884.530310 eV  dr2=1.59e-6  M=0.000 μB ∫|m|=0.012 μB
SCF iter  45: F=-125884.530312 eV  dr2=4.37e-11  M=0.000 μB ∫|m|=0.001 μB
SCF converged after 45 iterations
Magnetization: 0.0000 μB (134.0000 up, 134.0000 down)
Absolute magnetization: 0.0009 μB (∫|ρ↑−ρ↓|, with the PAW one-centre terms)
E sigma→0 (E₀):  -125884.530312 eV

Our DFT code, spin-polarised r²SCAN+U with U in eV of Re 3.08, polymorph S2, a start without moments: last state (some lines and columns)
Crystal: 32 atoms, lattice volume = 995.307 Å³
SCF iter   1: dr2=1.83e3  M=0.000 μB ∫|m|=0.000 μB
SCF iter   2: dr2=7.23e1  M=0.000 μB ∫|m|=0.001 μB
SCF iter  12: F=-125884.530054 eV  dr2=6.35e-4  M=0.000 μB ∫|m|=0.002 μB
SCF iter  23: F=-125884.530312 eV  dr2=2.65e-9  M=0.000 μB ∫|m|=0.000 μB
SCF converged after 23 iterations
Magnetization: 0.0000 μB (134.0000 up, 134.0000 down)
Absolute magnetization: 0.0005 μB (∫|ρ↑−ρ↓|, with the PAW one-centre terms)
E sigma→0 (E₀):  -125884.530312 eV

Our DFT code, spin-polarised r²SCAN+U with U in eV of Re 3.08, polymorph S4, seeded moments: free atoms (some lines and columns)
Crystal: 32 atoms, lattice volume = 998.899 Å³
Starting moments: Σ|m| = 12 μB on 4 of 32 sites
SCF iter   1: F=-124511.924335 eV  dr2=1.52e3  M=7.540 μB ∫|m|=9.330 μB
SCF iter   2: F=-125843.701228 eV  dr2=6.57e1  M=4.509 μB ∫|m|=7.150 μB
SCF iter  12: F=-125884.519537 eV  dr2=3.59e-4  M=0.000 μB ∫|m|=0.050 μB
SCF iter  23: F=-125884.519770 eV  dr2=2.41e-10  M=0.000 μB ∫|m|=0.000 μB
SCF converged after 23 iterations
Magnetization: 0.0000 μB (134.0000 up, 134.0000 down)
Absolute magnetization: 0.0001 μB (∫|ρ↑−ρ↓|, with the PAW one-centre terms)
E sigma→0 (E₀):  -125884.519770 eV

Our DFT code, spin-polarised r²SCAN+U with U in eV of Re 3.08, polymorph S4, seeded moments: nominal charges (some lines and columns)
Crystal: 32 atoms, lattice volume = 998.899 Å³
Starting moments: Σ|m| = 11.4 μB on 4 of 32 sites
SCF iter   1: dr2=1.32e3  M=6.698 μB ∫|m|=8.052 μB
SCF iter   2: dr2=5.85e1  M=5.850 μB ∫|m|=7.209 μB
SCF iter  15: F=-125884.445831 eV  dr2=2.60e-2  M=0.000 μB ∫|m|=1.489 μB
SCF iter  29: F=-125884.519770 eV  dr2=2.43e-9  M=0.000 μB ∫|m|=0.000 μB
SCF converged after 29 iterations
Magnetization: 0.0000 μB (134.0000 up, 134.0000 down)
Absolute magnetization: 0.0002 μB (∫|ρ↑−ρ↓|, with the PAW one-centre terms)
E sigma→0 (E₀):  -125884.519770 eV

Our DFT code, spin-polarised r²SCAN+U with U in eV of Re 3.08, polymorph S4, a start without moments: last state (some lines and columns)
Crystal: 32 atoms, lattice volume = 998.899 Å³
SCF iter   1: dr2=1.84e3  M=0.000 μB ∫|m|=0.000 μB
SCF iter   2: dr2=7.27e1  M=0.000 μB ∫|m|=0.000 μB
SCF iter   8: dr2=3.87e-2  M=0.000 μB ∫|m|=0.000 μB
SCF iter  14: F=-125884.519765 eV  dr2=1.12e-5  M=0.000 μB ∫|m|=0.000 μB
SCF converged after 14 iterations
Magnetization: 0.0000 μB (134.0000 up, 134.0000 down)
Absolute magnetization: 0.0000 μB (∫|ρ↑−ρ↓|)
E sigma→0 (E₀):  -125884.519765 eV

Our DFT code, spin-polarised r²SCAN+U with U in eV of Re 3.09, polymorph S5, seeded moments: free atoms (some lines and columns)
Crystal: 32 atoms, lattice volume = 1025.120 Å³
Starting moments: Σ|m| = 12 μB on 4 of 32 sites
SCF iter   1: F=-124009.209833 eV  dr2=2.08e3  M=7.483 μB ∫|m|=8.544 μB
SCF iter   2: F=-125829.961221 eV  dr2=9.05e1  M=4.385 μB ∫|m|=7.293 μB
SCF iter  13: F=-125884.641942 eV  dr2=1.24e-3  M=0.000 μB ∫|m|=0.116 μB
SCF iter  24: F=-125884.642758 eV  dr2=1.96e-9  M=0.000 μB ∫|m|=0.000 μB
SCF converged after 24 iterations
Magnetization: 0.0000 μB (134.0000 up, 134.0000 down)
Absolute magnetization: 0.0001 μB (∫|ρ↑−ρ↓|, with the PAW one-centre terms)
E sigma→0 (E₀):  -125884.642758 eV

Our DFT code, spin-polarised r²SCAN+U with U in eV of Re 3.09, polymorph S5, seeded moments: nominal charges (some lines and columns)
Crystal: 32 atoms, lattice volume = 1025.120 Å³
Starting moments: Σ|m| = 11.4 μB on 4 of 32 sites
SCF iter   1: dr2=2.05e3  M=6.759 μB ∫|m|=7.576 μB
SCF iter   2: dr2=8.12e1  M=5.201 μB ∫|m|=6.879 μB
SCF iter  15: F=-125884.601504 eV  dr2=2.72e-3  M=0.000 μB ∫|m|=1.168 μB
SCF iter  28: F=-125884.642758 eV  dr2=8.59e-11  M=0.000 μB ∫|m|=0.000 μB
SCF converged after 28 iterations
Magnetization: 0.0000 μB (134.0000 up, 134.0000 down)
Absolute magnetization: 0.0001 μB (∫|ρ↑−ρ↓|, with the PAW one-centre terms)
E sigma→0 (E₀):  -125884.642758 eV

Our DFT code, spin-polarised r²SCAN+U with U in eV of Re 3.09, polymorph S5, a start without moments: last state (some lines and columns)
Crystal: 32 atoms, lattice volume = 1025.120 Å³
SCF iter   1: dr2=2.21e3  M=-0.000 μB ∫|m|=0.000 μB
SCF iter   2: dr2=8.60e1  M=0.000 μB ∫|m|=0.000 μB
SCF iter   7: dr2=2.16e-2  M=0.000 μB ∫|m|=0.000 μB
SCF iter  13: F=-125884.642755 eV  dr2=6.10e-6  M=0.000 μB ∫|m|=0.000 μB
SCF converged after 13 iterations
Magnetization: 0.0000 μB (134.0000 up, 134.0000 down)
Absolute magnetization: 0.0000 μB (∫|ρ↑−ρ↓|, with the PAW one-centre terms)
E sigma→0 (E₀):  -125884.642755 eV

Our DFT code, spin-polarised r²SCAN+U with U in eV of Re 3.08, polymorph S6, seeded moments: free atoms (some lines and columns)
Crystal: 32 atoms, lattice volume = 963.148 Å³
Starting moments: Σ|m| = 12 μB on 4 of 32 sites
SCF iter   1: F=-124781.688026 eV  dr2=1.23e3  M=8.303 μB ∫|m|=11.967 μB
SCF iter   2: F=-125848.347700 eV  dr2=5.55e1  M=4.250 μB ∫|m|=7.221 μB
SCF iter  13: F=-125884.448285 eV  dr2=5.09e-5  M=0.000 μB ∫|m|=0.057 μB
SCF iter  24: F=-125884.448494 eV  dr2=1.42e-10  M=0.000 μB ∫|m|=0.000 μB
SCF converged after 24 iterations
Magnetization: 0.0000 μB (134.0000 up, 134.0000 down)
Absolute magnetization: 0.0001 μB (∫|ρ↑−ρ↓|, with the PAW one-centre terms)
E sigma→0 (E₀):  -125884.448494 eV

Our DFT code, spin-polarised r²SCAN+U with U in eV of Re 3.08, polymorph S6, seeded moments: nominal charges (some lines and columns)
Crystal: 32 atoms, lattice volume = 963.148 Å³
Starting moments: Σ|m| = 11.4 μB on 4 of 32 sites
SCF iter   1: dr2=9.53e2  M=6.338 μB ∫|m|=8.805 μB
SCF iter   2: dr2=4.80e1  M=6.458 μB ∫|m|=7.726 μB
SCF iter  15: F=-125884.367101 eV  dr2=2.39e-3  M=0.000 μB ∫|m|=1.673 μB
SCF iter  29: F=-125884.448494 eV  dr2=1.23e-10  M=0.000 μB ∫|m|=0.000 μB
SCF converged after 29 iterations
Magnetization: 0.0000 μB (134.0000 up, 134.0000 down)
Absolute magnetization: 0.0002 μB (∫|ρ↑−ρ↓|, with the PAW one-centre terms)
E sigma→0 (E₀):  -125884.448494 eV

Our DFT code, spin-polarised r²SCAN+U with U in eV of Re 3.08, polymorph S6, seeded moments: last state (some lines and columns)
Crystal: 32 atoms, lattice volume = 963.148 Å³
Starting moments: Σ|m| = 4.38 μB on 4 of 32 sites
SCF iter   1: dr2=1.47e3  M=4.650 μB ∫|m|=4.837 μB
SCF iter   2: dr2=7.73e1  M=0.000 μB ∫|m|=2.034 μB
SCF iter  14: F=-125884.439794 eV  dr2=1.04e-4  M=0.000 μB ∫|m|=0.522 μB
SCF iter  27: F=-125884.448494 eV  dr2=2.48e-11  M=0.000 μB ∫|m|=0.000 μB
SCF converged after 27 iterations
Magnetization: 0.0000 μB (134.0000 up, 134.0000 down)
Absolute magnetization: 0.0002 μB (∫|ρ↑−ρ↓|, with the PAW one-centre terms)
E sigma→0 (E₀):  -125884.448494 eV

Our DFT code, spin-polarised r²SCAN+U with U in eV of Re 3.08, polymorph S7, seeded moments: free atoms (some lines and columns)
Crystal: 16 atoms, lattice volume = 480.979 Å³
Starting moments: Σ|m| = 6 μB on 2 of 16 sites
SCF iter   1: F=-62377.604035 eV  dr2=6.28e2  M=3.914 μB ∫|m|=5.974 μB
SCF iter   2: F=-62923.514693 eV  dr2=2.88e1  M=2.166 μB ∫|m|=3.606 μB
SCF iter  12: F=-62942.206137 eV  dr2=6.71e-5  M=0.000 μB ∫|m|=0.036 μB
SCF iter  23: F=-62942.206318 eV  dr2=2.66e-10  M=0.000 μB ∫|m|=0.000 μB
SCF converged after 23 iterations
Magnetization: 0.0000 μB (67.0000 up, 67.0000 down)
Absolute magnetization: 0.0001 μB (∫|ρ↑−ρ↓|, with the PAW one-centre terms)
E sigma→0 (E₀):  -62942.206318 eV

Our DFT code, spin-polarised r²SCAN+U with U in eV of Re 3.08, polymorph S7, seeded moments: nominal charges (some lines and columns)
Crystal: 16 atoms, lattice volume = 480.979 Å³
Starting moments: Σ|m| = 5.7 μB on 2 of 16 sites
SCF iter   1: dr2=5.17e2  M=3.357 μB ∫|m|=4.844 μB
SCF iter   2: dr2=2.73e1  M=3.487 μB ∫|m|=4.036 μB
SCF iter  18: F=-62942.204905 eV  dr2=1.44e-4  M=0.000 μB ∫|m|=0.123 μB
SCF iter  35: F=-62942.206318 eV  dr2=4.48e-11  M=0.000 μB ∫|m|=0.000 μB
SCF converged after 35 iterations
Magnetization: 0.0000 μB (67.0000 up, 67.0000 down)
Absolute magnetization: 0.0001 μB (∫|ρ↑−ρ↓|, with the PAW one-centre terms)
E sigma→0 (E₀):  -62942.206318 eV

Our DFT code, spin-polarised r²SCAN+U with U in eV of Re 3.08, polymorph S7, a start without moments: last state (some lines and columns)
Crystal: 16 atoms, lattice volume = 480.979 Å³
SCF iter   1: dr2=8.48e2  M=-0.000 μB ∫|m|=0.003 μB
SCF iter   2: dr2=9.50e1  M=-0.000 μB ∫|m|=0.014 μB
SCF iter  10: F=-62942.205919 eV  dr2=3.64e-4  M=0.000 μB ∫|m|=0.024 μB
SCF iter  19: F=-62942.206318 eV  dr2=4.47e-9  M=0.000 μB ∫|m|=0.000 μB
SCF converged after 19 iterations
Magnetization: 0.0000 μB (67.0000 up, 67.0000 down)
Absolute magnetization: 0.0001 μB (∫|ρ↑−ρ↓|, with the PAW one-centre terms)
E sigma→0 (E₀):  -62942.206318 eV

Our DFT code, spin-polarised r²SCAN+U with U in eV of Re 3.08, polymorph S8, seeded moments: free atoms (some lines and columns)
Crystal: 32 atoms, lattice volume = 959.709 Å³
Starting moments: Σ|m| = 12 μB on 4 of 32 sites
SCF iter   1: F=-124767.310999 eV  dr2=1.24e3  M=8.358 μB ∫|m|=11.717 μB
SCF iter   2: F=-125848.573588 eV  dr2=5.51e1  M=4.591 μB ∫|m|=7.388 μB
SCF iter  12: F=-125884.409585 eV  dr2=6.67e-5  M=0.000 μB ∫|m|=0.117 μB
SCF iter  22: F=-125884.410238 eV  dr2=2.25e-10  M=0.000 μB ∫|m|=0.000 μB
SCF converged after 22 iterations
Magnetization: 0.0000 μB (134.0000 up, 134.0000 down)
Absolute magnetization: 0.0001 μB (∫|ρ↑−ρ↓|, with the PAW one-centre terms)
E sigma→0 (E₀):  -125884.410238 eV

Our DFT code, spin-polarised r²SCAN+U with U in eV of Re 3.08, polymorph S8, seeded moments: nominal charges (some lines and columns)
Crystal: 32 atoms, lattice volume = 959.709 Å³
Starting moments: Σ|m| = 11.4 μB on 4 of 32 sites
SCF iter   1: dr2=9.70e2  M=6.434 μB ∫|m|=8.700 μB
SCF iter   2: dr2=4.71e1  M=6.371 μB ∫|m|=7.705 μB
SCF iter  16: F=-125884.372978 eV  dr2=1.90e-3  M=0.000 μB ∫|m|=1.100 μB
SCF iter  30: F=-125884.410238 eV  dr2=4.98e-11  M=0.000 μB ∫|m|=0.000 μB
SCF converged after 30 iterations
Magnetization: 0.0000 μB (134.0000 up, 134.0000 down)
Absolute magnetization: 0.0002 μB (∫|ρ↑−ρ↓|, with the PAW one-centre terms)
E sigma→0 (E₀):  -125884.410238 eV

Our DFT code, spin-polarised r²SCAN+U with U in eV of Re 3.08, polymorph S8, seeded moments: last state (some lines and columns)
Crystal: 32 atoms, lattice volume = 959.709 Å³
Starting moments: Σ|m| = 4.32 μB on 4 of 32 sites
SCF iter   1: dr2=1.47e3  M=4.251 μB ∫|m|=4.457 μB
SCF iter   2: dr2=7.12e1  M=0.000 μB ∫|m|=2.036 μB
SCF iter  14: F=-125884.401912 eV  dr2=9.69e-5  M=0.000 μB ∫|m|=0.505 μB
SCF iter  26: F=-125884.410238 eV  dr2=4.01e-11  M=0.000 μB ∫|m|=0.000 μB
SCF converged after 26 iterations
Magnetization: 0.0000 μB (134.0000 up, 134.0000 down)
Absolute magnetization: 0.0001 μB (∫|ρ↑−ρ↓|, with the PAW one-centre terms)
E sigma→0 (E₀):  -125884.410238 eV
